# Searches of neighbouring compositions: Cs7K6Rb7Tl7N9

DFT here is VASP in r²SCAN+rVV10. “The potential” is a learned interatomic potential.

CsKTl2, as DFT relaxed it:
C2; a 8.329, b 16.052, c 8.530, α 90.0, β 117.4, γ 90.0
Cs 2b 0.500 0.098 0.500
Cs 2b 0.500 0.498 0.500
Cs 2a 0.000 0.480 0.000
K 2a 0.000 0.115 0.000
K 4c 0.863 0.298 0.617
Tl 4c 0.313 0.409 0.808
Tl 4c 0.369 0.292 0.125
Tl 4c 0.708 0.190 0.199
Cs has 12 or 14 neighbours at 3.81–4.70 Å; K has 9 or 14 neighbours at 3.54–4.70 Å; Tl has 8 or 9 neighbours at 3.02–4.38 Å.

The relaxation of CsKTl2 on the coarser k-mesh, printed by the script:
step   energy/eV  volume/Å³  force/(eV/Å)  pressure/GPa  cycles
   1  -421.10601    492.297        0.1343         0.454       8
   2  -421.11825    502.207        0.1474         0.215      14
   3  -421.12791    506.691        0.0303         -0.01      11
   4  -421.12903    506.182        0.0052        -0.017      13

VASP's OSZICAR for CsKTl2, on the final 4×3×3 k-mesh:
       N       E                     dE             d eps       ncg     rms          rms(c)
DAV:   1    -0.421186378200E+03   -0.42119E+03   -0.31673E+00  4128   0.151E+01    0.693E+00
DAV:   2    -0.421136704745E+03    0.49673E-01   -0.40672E-01  5216   0.696E+00    0.330E+00
DAV:   3    -0.421131358836E+03    0.53459E-02   -0.10101E-01  5240   0.267E+00    0.694E-01
DAV:   4    -0.421132123624E+03   -0.76479E-03   -0.14679E-02  5168   0.121E+00    0.497E-01
DAV:   5    -0.421132602521E+03   -0.47890E-03   -0.14100E-03  4656   0.391E-01    0.285E-01
DAV:   6    -0.421132792471E+03   -0.18995E-03   -0.45328E-04  5024   0.144E-01    0.248E-02
DAV:   7    -0.421132791644E+03    0.82711E-06   -0.40650E-05  3544   0.476E-02    0.261E-02
DAV:   8    -0.421132792886E+03   -0.12422E-05   -0.12402E-05  2880   0.277E-02
   1 F= -.42113279E+03 E0= -.42113279E+03  d E =-.977915E-16

Cs2K7RbTl7, as DFT relaxed it:
P1; a 8.724, b 8.980, c 10.184, α 87.0, β 87.4, γ 81.4
Cs 0.718 0.572 0.644
Cs 0.040 0.534 0.275
K 0.514 0.378 0.321
K 0.668 0.923 0.291
K 0.218 0.486 0.665
K 0.424 0.708 0.024
K 0.627 0.075 0.660
K 0.843 0.262 0.019
K 0.975 0.834 0.908
Rb 0.308 0.158 0.985
Tl 0.008 0.864 0.532
Tl 0.261 0.113 0.443
Tl 0.891 0.194 0.407
Tl 0.027 0.158 0.696
Tl 0.091 0.951 0.226
Tl 0.348 0.753 0.406
Tl 0.311 0.875 0.696
Cs has 14 or 15 neighbours at 3.66–4.99 Å; Rb has 11 neighbours at 3.63–4.86 Å; K has 8 to 13 neighbours at 3.50–4.99 Å; Tl has 9 to 12 neighbours at 3.18–4.31 Å.

The relaxation of Cs2K7RbTl7 on the coarser k-mesh, printed by the script:
step   energy/eV  volume/Å³  force/(eV/Å)  pressure/GPa  cycles
   1  -496.12515    767.304        0.1652         0.344       5
   2  -496.13889    782.752        0.1656         0.139      35
   3  -496.15724    786.481        0.0601         0.014      32
   4  -496.15868    787.305         0.018        -0.013      22

VASP's OSZICAR for Cs2K7RbTl7, on the final 4×4×4 k-mesh:
       N       E                     dE             d eps       ncg     rms          rms(c)
DAV:   1     0.316947412603E+04    0.31695E+04   -0.94024E+04 19440   0.179E+03
DAV:   2     0.257865302828E+03   -0.29116E+04   -0.27557E+04 20505   0.693E+02
DAV:   3    -0.474017968295E+03   -0.73188E+03   -0.71620E+03 27945   0.476E+02
DAV:   4    -0.560221676780E+03   -0.86204E+02   -0.85467E+02 28890   0.156E+02
DAV:   5    -0.564283554062E+03   -0.40619E+01   -0.40511E+01 29085   0.415E+01
DAV:   6    -0.564623553669E+03   -0.34000E+00   -0.33977E+00 28185   0.934E+00    0.569E+01
DAV:   7    -0.496782108237E+03    0.67841E+02   -0.21921E+01 22920   0.384E+01    0.254E+01
DAV:   8    -0.496349350027E+03    0.43276E+00   -0.17697E+00 28455   0.572E+00    0.153E+01
DAV:   9    -0.496149797003E+03    0.19955E+00   -0.49200E-01 29370   0.270E+00    0.116E+01
DAV:  10    -0.496051779142E+03    0.98018E-01   -0.14100E+00 26385   0.373E+00    0.548E+00
DAV:  11    -0.496090111225E+03   -0.38332E-01   -0.17035E-01 26835   0.260E+00    0.305E+00
DAV:  12    -0.496094242270E+03   -0.41310E-02   -0.38845E-02 29190   0.915E-01    0.315E+00
DAV:  13    -0.496100963159E+03   -0.67209E-02   -0.15832E-02 26160   0.633E-01    0.359E+00
DAV:  14    -0.496104713771E+03   -0.37506E-02   -0.71127E-03 28125   0.313E-01    0.337E+00
DAV:  15    -0.496105500358E+03   -0.78659E-03   -0.72490E-03 26280   0.247E-01    0.802E-01
DAV:  16    -0.496106476253E+03   -0.97590E-03   -0.33657E-03 29880   0.173E-01    0.114E+00
DAV:  17    -0.496106888283E+03   -0.41203E-03   -0.10328E-03 24825   0.774E-02    0.661E-01
DAV:  18    -0.496107811510E+03   -0.92323E-03   -0.39175E-03 18285   0.934E-02    0.505E-01
DAV:  19    -0.496108362571E+03   -0.55106E-03   -0.12370E-03 23085   0.630E-02    0.713E-02
DAV:  20    -0.496108400303E+03   -0.37732E-04   -0.57849E-05 20880   0.206E-02    0.110E-01
DAV:  21    -0.496108421520E+03   -0.21217E-04   -0.10241E-05 16695   0.129E-02    0.842E-02
DAV:  22    -0.496108427461E+03   -0.59411E-05   -0.84391E-06 16275   0.796E-03    0.187E-01
DAV:  23    -0.496108221176E+03    0.20628E-03   -0.15202E-04 19095   0.189E-02    0.376E-01
DAV:  24    -0.496108173032E+03    0.48144E-04   -0.16109E-05 18750   0.928E-03    0.402E-01
DAV:  25    -0.496107759397E+03    0.41364E-03   -0.98452E-04 17670   0.501E-02    0.899E-01
DAV:  26    -0.496106802630E+03    0.95677E-03   -0.47224E-03 23565   0.888E-02    0.162E+00
DAV:  27    -0.496105548723E+03    0.12539E-02   -0.15783E-02 21675   0.145E-01    0.185E+00
DAV:  28    -0.496105240944E+03    0.30778E-03   -0.68761E-03 21465   0.110E-01    0.125E+00
DAV:  29    -0.496105279049E+03   -0.38105E-04   -0.26513E-04 23160   0.391E-02    0.828E-01
DAV:  30    -0.496105313162E+03   -0.34113E-04   -0.62846E-05 18915   0.214E-02    0.589E-01
DAV:  31    -0.496105336829E+03   -0.23667E-04   -0.10695E-03 19410   0.490E-02    0.402E-01
DAV:  32    -0.496105346421E+03   -0.95924E-05   -0.47306E-05 20295   0.228E-02    0.261E-01
DAV:  33    -0.496105350579E+03   -0.41572E-05   -0.12666E-05 17790   0.161E-02
   1 F= -.49610535E+03 E0= -.49608982E+03  d E =-.310658E-01  mag=    -0.0005

Cs2TlN2, as DFT relaxed it:
P-1; a 7.296, b 9.197, c 14.604, α 89.6, β 89.8, γ 85.7
Cs 2i 0.001 0.498 0.133
Cs 2i 0.487 0.711 0.709
Cs 2i 0.749 0.034 0.509
Cs 2i 0.498 0.791 0.001
Cs 2i 0.491 0.706 0.288
Cs 2i 0.002 0.999 0.822
Tl 2i 0.283 0.497 0.499
Tl 2i 0.018 0.321 0.617
Tl 2i 0.986 0.678 0.615
N 2i 0.419 0.504 0.889
N 2i 0.421 0.499 0.111
N 2i 0.582 0.997 0.826
N 2i 0.078 0.789 0.001
N 2i 0.920 0.793 0.001
N 2i 0.422 0.002 0.826
Cs has 2 to 10 N at 3.07–5.07 Å; N–N contacts of 1.15–1.16 Å.

The relaxation of Cs2TlN2 on the coarser k-mesh, printed by the script:
step   energy/eV  volume/Å³  force/(eV/Å)  pressure/GPa  cycles
   1  -745.05938    969.201        1.0804        -0.023      14
   2  -745.06741     988.71        1.1292        -0.307      15
   3  -745.08189    996.254        0.7355        -0.311      13
   4  -745.01046    971.804        1.0787         0.397      14
   5  -744.92692    979.932        2.2955        -0.123      16
   6  -745.08603    980.604        0.3148         0.188      15
   7  -745.11988    984.938        0.2761         0.013      14
   8  -745.09491    987.343        0.5545        -0.156      13
   9   -745.1035     984.84        0.2823        -0.051      13
  10  -745.13023    983.319        0.1674         0.038      13
  11  -745.12256     982.91        0.3268        -0.037      12
  12  -745.13658    984.145         0.133        -0.006      12
  13  -745.13521    983.942        0.0759         -0.02      12
  14  -745.13815    983.543        0.0235        -0.001      13
  15    -745.148    983.543        0.1502        -0.029      16
  16   -745.1387    963.998        0.1047         0.288      14
  17  -745.11917    983.086        0.3481         -0.11      13
  18  -745.13895    981.147        0.2446        -0.065      11
  19  -745.13287    973.123        0.2089         0.034      12
  20  -745.13815    983.543        0.0235        -0.009      17
  21  -745.11746    963.998        0.0436         0.301      14
  22  -745.12922    983.889         0.206        -0.046      14
  23  -745.13707    984.554         0.042        -0.031      12
  24  -745.13821    984.155         0.047        -0.021      13
  25  -745.13843    984.558        0.0656        -0.024      12
  26  -745.13724    984.239        0.0908        -0.018      12
  27  -745.13791    984.235        0.1283        -0.033      12
  28  -745.14256    983.993        0.0433        -0.016      13
  29  -745.14411     983.66        0.0429        -0.024      12
  30  -745.14711     981.77        0.0721        -0.014      12
  31  -745.14936    981.439        0.0333        -0.022      12
  32  -745.15476    981.439        0.1308         -0.04      19
  33  -745.14554    961.935        0.0632          0.26      13
  34   -745.1092     987.74        0.4539        -0.165      14
  35  -745.16039    976.947        0.0594        -0.014      13
  36   -745.1374    971.701        0.3705         0.002      11
  37  -745.16074    978.202        0.0646        -0.026      14
  38  -745.15787    978.537        0.0858         -0.02      12
  39  -745.15753    977.218           0.1        -0.017      12
  40  -745.16212    977.325        0.0362        -0.006      12

VASP's OSZICAR for Cs2TlN2, on the final 5×4×3 k-mesh:
       N       E                     dE             d eps       ncg     rms          rms(c)
DAV:   1    -0.767167284304E+03   -0.76717E+03   -0.12177E+02 16065   0.285E+01    0.231E+01
DAV:   2    -0.752928538765E+03    0.14239E+02   -0.32882E+02 17955   0.439E+01    0.141E+01
DAV:   3    -0.749023984137E+03    0.39046E+01   -0.42228E+01 15495   0.127E+01    0.123E+01
DAV:   4    -0.746471847226E+03    0.25521E+01   -0.12050E+01 15975   0.720E+00    0.836E+00
DAV:   5    -0.745998221942E+03    0.47363E+00   -0.84653E-01 16185   0.244E+00    0.622E+00
DAV:   6    -0.745350456581E+03    0.64777E+00   -0.13197E+00 18420   0.285E+00    0.305E+00
DAV:   7    -0.745289827387E+03    0.60629E-01   -0.18340E+00 16485   0.336E+00    0.308E+00
DAV:   8    -0.745319170814E+03   -0.29343E-01   -0.19539E+00 17145   0.281E+00    0.352E+00
DAV:   9    -0.745376400097E+03   -0.57229E-01   -0.53404E+00 16515   0.301E+00    0.318E+00
DAV:  10    -0.745217663752E+03    0.15874E+00   -0.36584E-01 15585   0.165E+00    0.176E+00
DAV:  11    -0.745196259396E+03    0.21404E-01   -0.17644E-01 15750   0.750E-01    0.879E-01
DAV:  12    -0.745200182811E+03   -0.39234E-02   -0.20862E-02 14505   0.435E-01    0.839E-01
DAV:  13    -0.745195982179E+03    0.42006E-02   -0.98994E-03 16350   0.233E-01    0.451E-01
DAV:  14    -0.745194777803E+03    0.12044E-02   -0.77723E-03 16605   0.205E-01    0.246E-01
DAV:  15    -0.745194961755E+03   -0.18395E-03   -0.54208E-04 14550   0.914E-02    0.192E-01
DAV:  16    -0.745195018656E+03   -0.56901E-04   -0.11075E-03 16515   0.799E-02    0.154E-01
DAV:  17    -0.745195090239E+03   -0.71582E-04   -0.38422E-04 16260   0.566E-02    0.172E-01
DAV:  18    -0.745194942088E+03    0.14815E-03   -0.51639E-04 15720   0.466E-02    0.119E-01
DAV:  19    -0.745194965590E+03   -0.23502E-04   -0.47969E-05 10845   0.228E-02    0.936E-02
DAV:  20    -0.745194928542E+03    0.37048E-04   -0.78023E-05 10410   0.225E-02    0.448E-02
DAV:  21    -0.745194922165E+03    0.63767E-05   -0.43406E-05 11325   0.160E-02
   1 F= -.74519492E+03 E0= -.74516210E+03  d E =-.656374E-01

Rb, as DFT relaxed it:
I4/mmm; a 5.027, b 5.027, c 7.313, α 90.0, β 90.0, γ 90.0
Rb 2a 0.000 0.000 0.000
Rb has 12 neighbours at 5.03–5.10 Å.

The relaxation of Rb on the coarser k-mesh, printed by the script:
step  energy/eV  volume/Å³  force/(eV/Å)  pressure/GPa  cycles
   1  -15.86997     95.681             0        -0.087      11
   2  -15.87074      93.78             0        -0.035      13
   3  -15.87088     92.407             0         0.006      10

VASP's OSZICAR for Rb, on the final 8×8×9 k-mesh:
       N       E                     dE             d eps       ncg     rms          rms(c)
DAV:   1    -0.158651905438E+02   -0.15865E+02   -0.22477E-01  7060   0.202E+00    0.232E+00
DAV:   2    -0.158663199349E+02   -0.11294E-02   -0.25939E-02 10628   0.635E-01    0.131E+00
DAV:   3    -0.158667714284E+02   -0.45149E-03   -0.90884E-03 10084   0.387E-01    0.419E+00
DAV:   4    -0.158665145136E+02    0.25691E-03   -0.55394E-03 10900   0.289E-01    0.119E+00
DAV:   5    -0.158668637188E+02   -0.34921E-03   -0.18498E-03  7132   0.210E-01    0.114E+00
DAV:   6    -0.158668857809E+02   -0.22062E-04   -0.41188E-04 10340   0.565E-02    0.586E-02
DAV:   7    -0.158668953632E+02   -0.95822E-05   -0.11121E-05  7348   0.151E-02    0.732E-02
DAV:   8    -0.158668951961E+02    0.16703E-06   -0.18993E-06  7700   0.669E-03
   1 F= -.15866895E+02 E0= -.15864890E+02  d E =-.401104E-02

KN2, as DFT relaxed it:
I4/mmm; a 4.040, b 4.040, c 6.545, α 90.0, β 90.0, γ 90.0
K 2b 0.500 0.500 0.000
N 4e 0.000 0.000 0.911
K has 10 N at 2.69–2.92 Å; N–N contacts of 1.17 Å.

The relaxation of KN2 on the coarser k-mesh, printed by the script:
step  energy/eV  volume/Å³  force/(eV/Å)  pressure/GPa  cycles
   1  -26.88379     56.258        0.2682        -0.861      27
   2  -26.89097      55.14        0.2933        -0.441      12
   3  -26.89664     52.926        0.0464         0.231      11
   4    -26.897      53.41        0.0012        -0.044      11

VASP's OSZICAR for KN2, on the final 10×10×10 k-mesh:
       N       E                     dE             d eps       ncg     rms          rms(c)
DAV:   1     0.191098337951E+03    0.19110E+03   -0.82645E+03  9792   0.882E+02
DAV:   2    -0.134469679165E+02   -0.20455E+03   -0.18237E+03 10808   0.333E+02
DAV:   3    -0.345151770096E+02   -0.21068E+02   -0.20471E+02 15672   0.107E+02
DAV:   4    -0.352180950024E+02   -0.70292E+00   -0.69775E+00 16072   0.227E+01
DAV:   5    -0.352302061895E+02   -0.12111E-01   -0.12098E-01 13528   0.239E+00
DAV:   6    -0.352308306371E+02   -0.62445E-03   -0.62444E-03 16616   0.536E-01    0.630E+00
DAV:   7    -0.275245892257E+02    0.77062E+01   -0.88282E-01 13776   0.987E+00    0.518E+00
DAV:   8    -0.268858969165E+02    0.63869E+00   -0.21088E+00 16400   0.101E+01    0.336E+00
DAV:   9    -0.269037336265E+02   -0.17837E-01   -0.12322E-01 14008   0.320E+00    0.202E+00
DAV:  10    -0.268971692092E+02    0.65644E-02   -0.19448E-02 14904   0.105E+00    0.622E-01
DAV:  11    -0.268986280004E+02   -0.14588E-02   -0.58833E-03 14696   0.544E-01    0.356E-01
DAV:  12    -0.268996248822E+02   -0.99688E-03   -0.13446E-03 12552   0.392E-01    0.212E-01
DAV:  13    -0.268998802131E+02   -0.25533E-03   -0.24555E-04 13808   0.139E-01    0.714E-02
DAV:  14    -0.268999818453E+02   -0.10163E-03   -0.11673E-04 15112   0.870E-02    0.385E-02
DAV:  15    -0.268999909442E+02   -0.90989E-05   -0.14686E-05 14272   0.273E-02    0.148E-02
DAV:  16    -0.268999986290E+02   -0.76848E-05   -0.20065E-05 13864   0.281E-02    0.101E-02
DAV:  17    -0.268999994170E+02   -0.78810E-06   -0.11923E-06 12696   0.759E-03
   1 F= -.26899999E+02 E0= -.26895428E+02  d E =-.914319E-02  mag=     0.4863

K, as DFT relaxed it:
Fm-3m; a 6.697, b 6.697, c 6.697, α 90.0, β 90.0, γ 90.0
K 4a 0.000 0.000 0.000
K has 12 neighbours at 4.74 Å.

The relaxation of K on the coarser k-mesh, printed by the script:
step  energy/eV  volume/Å³  force/(eV/Å)  pressure/GPa  cycles
   1    -8.1457     78.046             0        -0.129       7
   2   -8.14662     76.495             0        -0.063      11
   3   -8.14689     75.098             0         0.006       9

VASP's OSZICAR for K, on the final 9×9×9 k-mesh:
       N       E                     dE             d eps       ncg     rms          rms(c)
DAV:   1    -0.815438447130E+01   -0.81544E+01   -0.25548E-01  2752   0.148E+00    0.125E+00
DAV:   2    -0.815476503387E+01   -0.38056E-03   -0.30357E-03  2928   0.263E-01    0.862E-01
DAV:   3    -0.815590840406E+01   -0.11434E-02   -0.31063E-03  2832   0.216E-01    0.848E-02
DAV:   4    -0.815576478245E+01    0.14362E-03   -0.50115E-04  2816   0.929E-02    0.208E-02
DAV:   5    -0.815576861146E+01   -0.38290E-05   -0.12721E-05  3504   0.165E-02    0.477E-03
DAV:   6    -0.815576985316E+01   -0.12417E-05   -0.18042E-06  2656   0.428E-03    0.857E-03
DAV:   7    -0.815576973556E+01    0.11760E-06   -0.21176E-08  2784   0.590E-04
   1 F= -.81557697E+01 E0= -.81531447E+01  d E =-.525016E-02

The lowest states of the two searches for K2TlN, in the potential:
group  atoms  Å³/atom  meV/atom
P-1       16    33.53       0.0
P-1       16    35.35       1.4
P-1       16    36.30       2.1
P1        32    33.70       2.8
P-1       32    34.27       3.6
P1        32    35.57       4.9
C2/m       8    36.14       6.0
P1        48    33.71       7.0
P-1       48    33.63       8.5
C2/m      24    35.36      10.3
P-1       24    33.97      10.4
P-1       24    33.52      10.9

The lowest of them:
P-1; a 6.689, b 8.309, c 10.675, α 70.6, β 73.9, γ 81.1
K 2i 0.828 0.862 0.197
K 2i 0.731 0.408 0.104
K 2i 0.733 0.152 0.519
K 2i 0.768 0.545 0.656
Tl 2i 0.615 0.164 0.918
Tl 2i 0.757 0.840 0.840
N 2i 0.213 0.484 0.599
N 2i 0.338 0.498 0.653
K has 1 to 3 N at 2.78–3.10 Å; N–N contacts of 1.17 Å.

The lowest states of the two searches for Cs2TlN, in the potential:
group  atoms  Å³/atom  meV/atom
P1        24    44.83       0.0
P1        24    44.29       0.1
P1        24    44.79       0.6
P1        24    44.42       1.4
P1        24    44.84       1.5
P1        24    44.67       1.8
P-1       64    43.38       6.1
P-1       16    42.16       6.1
P-1       16    42.45       6.1
P-1       16    43.34       7.1
P1        16    43.03       7.5
P1        32    42.26       7.8

The lowest of them:
P1; a 9.262, b 9.414, c 13.257, α 101.2, β 107.9, γ 90.7
Cs 0.214 0.691 0.186
Cs 0.713 0.063 0.593
Cs 0.705 0.446 0.192
Cs 0.395 0.124 0.843
Cs 0.397 0.645 0.886
Cs 0.023 0.336 0.534
Cs 0.896 0.398 0.865
Cs 0.902 0.895 0.869
Cs 0.028 0.766 0.531
Cs 0.233 0.222 0.162
Cs 0.299 0.041 0.458
Cs 0.666 0.960 0.228
Tl 0.579 0.692 0.415
Tl 0.736 0.578 0.621
Tl 0.581 0.338 0.419
Tl 0.479 0.400 0.647
Tl 0.318 0.517 0.442
Tl 0.473 0.759 0.642
N 0.332 0.906 0.065
N 0.246 0.441 0.006
N 0.066 0.087 0.670
N 0.366 0.396 0.018
N 0.039 0.119 0.752
N 0.262 0.940 0.985
Cs has 1 to 4 N at 3.08–3.99 Å; N–N contacts of 1.17–1.18 Å.

The lowest states of the two searches for K3TlN2, in the potential:
group  atoms  Å³/atom  meV/atom
P1        48    47.85       0.0
P1        48    47.69       0.6
P1        48    48.35       0.7
P1        48    47.89       0.8
P1        48    48.32       1.3
P1        48    48.30       1.6
P1        48    48.39       5.2
P1        48    47.35       5.3
P1        48    47.26       5.4
P1        48    47.94       5.5
P1        48    48.47       5.7
P1        48    48.62       5.9

The lowest of them:
P1; a 8.302, b 8.899, c 34.391, α 93.2, β 91.7, γ 114.9
K 0.199 0.942 0.035
K 0.240 0.466 0.032
K 0.840 0.446 0.754
K 0.798 0.237 0.608
K 0.753 0.697 0.561
K 0.701 0.287 0.208
K 0.900 0.890 0.234
K 0.196 0.234 0.145
K 0.694 0.896 0.098
K 0.219 0.125 0.916
K 0.736 0.229 0.857
K 0.189 0.634 0.680
K 0.719 0.064 0.977
K 0.740 0.575 0.960
K 0.303 0.835 0.795
K 0.223 0.292 0.791
K 0.310 0.323 0.607
K 0.313 0.825 0.580
K 0.217 0.733 0.159
K 0.346 0.520 0.258
K 0.723 0.421 0.087
K 0.767 0.768 0.834
K 0.253 0.638 0.909
K 0.432 0.152 0.698
Tl 0.727 0.024 0.758
Tl 0.025 0.926 0.639
Tl 0.969 0.862 0.728
Tl 0.005 0.203 0.696
Tl 0.580 0.598 0.168
Tl 0.645 0.880 0.667
Tl 0.727 0.567 0.661
Tl 0.548 0.629 0.736
N 0.548 0.246 0.451
N 0.554 0.840 0.363
N 0.043 0.927 0.368
N 0.007 0.230 0.446
N 0.978 0.104 0.454
N 0.142 0.877 0.371
N 0.632 0.959 0.380
N 0.441 0.120 0.446
N 0.300 0.662 0.439
N 0.918 0.420 0.367
N 0.742 0.673 0.436
N 0.334 0.360 0.378
N 0.342 0.417 0.351
N 0.752 0.680 0.468
N 0.775 0.388 0.369
N 0.173 0.666 0.445
K has 0 or 1 N at 3.20–3.36 Å; N–N contacts of 1.10 Å.
Such a cell may have separated into a metal and a compound, so its energy needn't be one phase's.

The lowest states of the two searches for K6TlN3, in the potential:
group  atoms  Å³/atom  meV/atom
P1        40    56.37       0.0
P1        40    55.60       0.0
P1        40    56.40       0.1
P1        40    56.22       0.1
P1        40    55.71       0.1
P1        40    57.11       0.1
P1        40    54.50       5.1
P1        40    54.97       5.1
P1        40    55.53       5.7
P1        40    55.08       6.0
P1        40    55.48       6.1
P1        40    55.22       6.1

The lowest of them:
P1; a 7.313, b 9.665, c 32.058, α 88.3, β 84.6, γ 89.9
K 0.952 0.898 0.101
K 0.467 0.651 0.064
K 0.416 0.890 0.187
K 0.900 0.636 0.225
K 0.847 0.874 0.349
K 0.309 0.866 0.436
K 0.462 0.589 0.696
K 0.732 0.849 0.603
K 0.253 0.604 0.561
K 0.920 0.836 0.744
K 0.793 0.613 0.473
K 0.362 0.628 0.312
K 0.951 0.394 0.103
K 0.470 0.152 0.062
K 0.415 0.389 0.188
K 0.899 0.135 0.225
K 0.847 0.374 0.349
K 0.309 0.366 0.436
K 0.460 0.090 0.696
K 0.732 0.349 0.603
K 0.254 0.103 0.561
K 0.921 0.333 0.745
K 0.793 0.112 0.473
K 0.362 0.127 0.312
Tl 0.205 0.845 0.644
Tl 0.970 0.593 0.665
Tl 0.205 0.345 0.643
Tl 0.969 0.093 0.664
N 0.145 0.606 0.951
N 0.238 0.741 0.848
N 0.692 0.867 0.878
N 0.131 0.770 0.828
N 0.024 0.593 0.934
N 0.571 0.518 0.896
N 0.092 0.059 0.908
N 0.185 0.373 0.860
N 0.677 0.471 0.875
N 0.101 0.356 0.834
N 0.072 0.963 0.927
N 0.570 0.900 0.898
K has 0 or 1 N at 3.26–3.27 Å; N–N contacts of 1.10 Å.
Such a cell may have separated into a metal and a compound, so its energy needn't be one phase's.

The lowest states of the two searches for Cs2TlN2, in the potential:
group  atoms  Å³/atom  meV/atom
P-1       30    32.31       0.0
P1        60    32.46       3.7
Pmm2      30    32.38       3.8
P1        30    32.54       4.3
Pm        30    32.78       8.1
P1        60    33.23       8.5
P-1       20    32.90      13.6
C2/m      20    36.88      13.7
P-1       60    34.21      15.4
P-1       40    34.39      15.6
P-1       10    35.31      16.2
P-1       20    34.45      16.4

The lowest of them:
P-1; a 7.313, b 9.108, c 14.553, α 90.0, β 90.0, γ 89.8
Cs 2i 0.001 0.500 0.140
Cs 2i 0.499 0.713 0.703
Cs 2i 0.754 0.002 0.503
Cs 2i 0.500 0.781 0.000
Cs 2i 0.500 0.713 0.296
Cs 2i 0.001 0.000 0.821
Tl 2i 0.276 0.500 0.500
Tl 2i 0.002 0.321 0.615
Tl 2i 0.000 0.679 0.615
N 2i 0.419 0.500 0.877
N 2i 0.421 0.500 0.124
N 2i 0.581 0.000 0.827
N 2i 0.079 0.784 0.000
N 2i 0.920 0.784 0.000
N 2i 0.420 0.000 0.827
Cs has 2 to 10 N at 3.07–4.97 Å; N–N contacts of 1.16–1.17 Å.

The lowest states of the two searches for Cs7K6Rb7Tl7N4, in the potential:
group  atoms  Å³/atom  meV/atom
P1        62    53.53       0.0
P1        62    53.64       0.1
P1        62    53.65       0.4
P1        62    53.93       1.2
P1        62    54.32       1.6
P1        62    54.69       1.8
P1        62    53.20      28.6
P1        62    53.34      36.0
P1        62    53.59      36.4
P1        62    53.04      37.5
P1        62    53.76      37.7
P1        62    52.93      37.9

The lowest of them:
P1; a 9.900, b 18.173, c 19.159, α 84.3, β 83.6, γ 76.4
Cs 0.844 0.144 0.879
Cs 0.929 0.537 0.770
Cs 0.422 0.516 0.378
Cs 0.868 0.020 0.687
Cs 0.324 0.506 0.141
Cs 0.428 0.626 0.810
Cs 0.232 0.076 0.733
Cs 0.218 0.976 0.346
Cs 0.219 0.985 0.005
Cs 0.366 0.505 0.623
Cs 0.763 0.948 0.061
Cs 0.739 0.365 0.502
Cs 0.842 0.409 0.158
Cs 0.783 0.760 0.823
K 0.958 0.531 0.341
K 0.025 0.472 0.553
K 0.489 0.875 0.672
K 0.392 0.156 0.174
K 0.294 0.746 0.492
K 0.911 0.138 0.178
K 0.688 0.750 0.365
K 0.594 0.296 0.024
K 0.685 0.672 0.571
K 0.983 0.129 0.509
K 0.140 0.804 0.700
K 0.132 0.246 0.999
Rb 0.123 0.320 0.778
Rb 0.523 0.229 0.664
Rb 0.063 0.724 0.976
Rb 0.591 0.267 0.336
Rb 0.624 0.373 0.809
Rb 0.482 0.719 0.003
Rb 0.882 0.864 0.514
Rb 0.782 0.656 0.146
Rb 0.215 0.460 0.938
Rb 0.131 0.300 0.360
Rb 0.120 0.744 0.269
Rb 0.698 0.989 0.329
Rb 0.437 0.103 0.516
Rb 0.569 0.983 0.855
Tl 0.005 0.912 0.864
Tl 0.300 0.849 0.851
Tl 0.433 0.205 0.863
Tl 0.027 0.669 0.609
Tl 0.137 0.271 0.581
Tl 0.898 0.241 0.672
Tl 0.025 0.655 0.458
Tl 0.480 0.121 0.994
Tl 0.828 0.578 0.964
Tl 0.857 0.408 0.945
Tl 0.491 0.892 0.482
Tl 0.354 0.334 0.499
Tl 0.213 0.944 0.551
Tl 0.571 0.507 0.975
N 0.240 0.459 0.777
N 0.841 0.406 0.335
N 0.387 0.895 0.196
N 0.545 0.065 0.662
N 0.730 0.395 0.332
N 0.342 0.476 0.787
N 0.555 0.010 0.701
N 0.412 0.885 0.140
Cs has 0 to 2 N at 3.08–4.53 Å; Rb has 0 to 2 N at 2.93–4.67 Å; K has 0 or 1 N at 2.80–2.81 Å; N–N contacts of 1.10–1.17 Å.

The lowest states of the two searches for Cs7K6RbTl7N8, in the potential:
group  atoms  Å³/atom  meV/atom
P1        58    39.75       0.0
P1        58    40.06       0.9
P1        58    40.04       0.9
P1        58    39.41       1.1
P1        58    39.97       1.6
P1        58    40.57       2.1
P1        58    39.65      13.7
P1        58    39.68      14.0
P1        58    39.69      16.4
P1        58    40.05      16.7
P1        58    39.51      17.0
P1        58    37.98      17.1

The lowest of them:
P1; a 8.939, b 14.107, c 18.513, α 86.0, β 87.2, γ 82.2
Cs 0.713 0.836 0.280
Cs 0.191 0.767 0.375
Cs 0.936 0.237 0.804
Cs 0.122 0.766 0.124
Cs 0.406 0.161 0.687
Cs 0.454 0.457 0.755
Cs 0.975 0.477 0.114
Cs 0.071 0.333 0.552
Cs 0.625 0.701 0.520
Cs 0.351 0.304 0.140
Cs 0.056 0.612 0.632
Cs 0.588 0.975 0.852
Cs 0.627 0.733 0.046
Cs 0.349 0.006 0.071
K 0.379 0.049 0.272
K 0.607 0.722 0.784
K 0.935 0.009 0.000
K 0.088 0.037 0.426
K 0.610 0.023 0.473
K 0.316 0.581 0.958
K 0.424 0.293 0.366
K 0.908 0.080 0.642
K 0.283 0.880 0.642
K 0.720 0.310 0.011
K 0.939 0.544 0.835
K 0.617 0.401 0.547
Rb 0.503 0.554 0.252
Rb 0.926 0.472 0.339
Tl 0.936 0.863 0.553
Tl 0.935 0.846 0.741
Tl 0.813 0.243 0.419
Tl 0.055 0.229 0.286
Tl 0.216 0.720 0.796
Tl 0.665 0.904 0.646
Tl 0.753 0.114 0.306
Tl 0.734 0.311 0.219
Tl 0.940 0.789 0.906
Tl 0.016 0.001 0.226
Tl 0.131 0.970 0.813
Tl 0.271 0.833 0.927
Tl 0.995 0.188 0.128
Tl 0.693 0.098 0.148
N 0.109 0.409 0.746
N 0.406 0.765 0.229
N 0.281 0.229 0.884
N 0.808 0.622 0.226
N 0.426 0.823 0.183
N 0.178 0.348 0.712
N 0.839 0.673 0.176
N 0.302 0.182 0.934
N 0.749 0.556 0.706
N 0.400 0.585 0.103
N 0.674 0.285 0.684
N 0.384 0.932 0.400
N 0.312 0.530 0.115
N 0.721 0.528 0.650
N 0.473 0.865 0.414
N 0.792 0.284 0.653
Cs has 1 to 6 N at 3.09–4.26 Å; Rb has 1 or 4 N at 2.94–3.19 Å; K has 0 to 3 N at 2.80–3.44 Å; N–N contacts of 1.10–1.18 Å.

The lowest states of the two searches for Cs2K7RbTl7, in the potential:
group  atoms  Å³/atom  meV/atom
P1        17    45.14       0.0
P1        17    45.04       0.0
P1        34    45.02       0.3
P1        34    45.02       0.9
P1        34    45.14       1.0
P1        34    45.24       1.3
P1        34    45.15       2.1
Cm        34    45.10       2.3
P1        34    45.18       2.5
P1        34    45.20       6.2
P1        34    45.22       6.9
P1        34    45.34       7.1

The lowest of them:
P1; a 8.659, b 8.877, c 10.133, α 87.5, β 87.8, γ 80.6
Cs 0.717 0.572 0.638
Cs 0.043 0.534 0.274
K 0.514 0.376 0.322
K 0.671 0.921 0.292
K 0.218 0.486 0.661
K 0.430 0.706 0.023
K 0.627 0.075 0.659
K 0.836 0.262 0.019
K 0.973 0.832 0.909
Rb 0.307 0.159 0.982
Tl 0.007 0.863 0.531
Tl 0.261 0.114 0.447
Tl 0.893 0.196 0.410
Tl 0.025 0.160 0.698
Tl 0.094 0.954 0.227
Tl 0.348 0.754 0.407
Tl 0.310 0.875 0.697
Cs has 13 or 15 neighbours at 3.65–4.78 Å; Rb has 11 neighbours at 3.64–4.78 Å; K has 8 to 13 neighbours at 3.51–4.72 Å; Tl has 9 to 12 neighbours at 3.16–4.23 Å.

The lowest states of the two searches for CsKTl2, in the potential:
group  atoms  Å³/atom  meV/atom
C2        12    41.02       0.0
C2        12    41.01       0.0
Pc        24    40.89       2.8
P1        12    41.40       3.0
P1        12    41.42       3.0
P1        24    41.21       3.5
Aea2      24    40.88       3.8
P1        24    41.21       3.8
P1        24    41.26       3.8
P1        24    41.22       3.9
P1        24    41.27       4.0
P-1       24    41.27       4.0

The lowest of them:
C2; a 8.313, b 15.791, c 8.456, α 90.0, β 117.5, γ 90.0
Cs 2b 0.500 0.098 0.500
Cs 2b 0.500 0.498 0.500
Cs 2a 0.000 0.479 0.000
K 2a 0.000 0.116 0.000
K 4c 0.863 0.298 0.617
Tl 4c 0.314 0.409 0.809
Tl 4c 0.371 0.292 0.127
Tl 4c 0.706 0.189 0.198
Cs has 12 or 14 neighbours at 3.75–4.68 Å; K has 9 or 14 neighbours at 3.52–4.68 Å; Tl has 8 or 9 neighbours at 3.00–4.31 Å.
